# Tests for magnetic moments: ZnCr2CuI2Br8

The nominal charges in ZnCr2CuI2Br8 are Zn +2, Cr +3, Cu +2, I -1 and Br -1.

Our DFT code, spin-polarised r²SCAN+U with U in eV of Cr 3.7, Cu 11.98, polymorph F1 (state F1-1), seeded moments: free atoms (some lines and columns)
Crystal: 14 atoms, lattice volume = 394.082 Å³
Starting moments: Σ|m| = 7.11 μB on 4 of 14 sites
SCF iter   1: F=-54103.605336 eV  dr2=3.02e1  M=6.210 μB ∫|m|=9.211 μB
SCF iter   2: F=-54124.696899 eV  dr2=4.99e0  M=6.000 μB ∫|m|=8.618 μB
SCF iter   8: F=-54127.667221 eV  dr2=1.43e-2  M=6.000 μB ∫|m|=8.598 μB
SCF iter  14: F=-54127.686370 eV  dr2=2.79e-6  M=6.000 μB ∫|m|=8.309 μB
SCF converged after 14 iterations
Magnetization: 6.0000 μB (77.5000 up, 71.5000 down)
Absolute magnetization: 8.2961 μB (∫|ρ↑−ρ↓|, with the PAW one-centre terms)
E sigma→0 (E₀):  -54127.686370 eV

Our DFT code, spin-polarised r²SCAN+U with U in eV of Cr 3.7, Cu 11.98, polymorph F1 (state F1-1), seeded moments: nominal charges (some lines and columns)
Crystal: 14 atoms, lattice volume = 394.082 Å³
Starting moments: Σ|m| = 6.76 μB on 4 of 14 sites
SCF iter   1: dr2=7.92e0  M=7.000 μB ∫|m|=8.378 μB
SCF iter   2: dr2=2.41e0  M=7.000 μB ∫|m|=8.047 μB
SCF iter  23: F=-54126.439747 eV  dr2=1.78e0  M=6.000 μB ∫|m|=8.304 μB
SCF iter  44: F=-54127.686374 eV  dr2=1.01e-6  M=6.000 μB ∫|m|=8.302 μB
SCF converged after 44 iterations
Magnetization: 6.0000 μB (77.5000 up, 71.5000 down)
Absolute magnetization: 8.2894 μB (∫|ρ↑−ρ↓|, with the PAW one-centre terms)
E sigma→0 (E₀):  -54127.686374 eV

Our DFT code, spin-polarised r²SCAN+U with U in eV of Cr 3.7, Cu 11.98, polymorph F1 (state F1-1), seeded moments: last state (some lines and columns)
Crystal: 14 atoms, lattice volume = 394.082 Å³
Starting moments: Σ|m| = 6.91 μB on 3 of 14 sites
SCF iter   1: dr2=2.29e1  M=6.011 μB ∫|m|=9.017 μB
SCF iter   2: dr2=3.65e0  M=6.000 μB ∫|m|=8.384 μB
SCF iter   8: dr2=8.87e-4  M=6.000 μB ∫|m|=8.396 μB
SCF iter  15: F=-54127.686369 eV  dr2=2.45e-6  M=6.000 μB ∫|m|=8.309 μB
SCF converged after 15 iterations
Magnetization: 6.0000 μB (77.5000 up, 71.5000 down)
Absolute magnetization: 8.2958 μB (∫|ρ↑−ρ↓|, with the PAW one-centre terms)
E sigma→0 (E₀):  -54127.686369 eV

Our DFT code, spin-polarised r²SCAN+U with U in eV of Cr 3.71, Cu 4.36, polymorph F3 (state F3-1), seeded moments: free atoms (some lines and columns)
Crystal: 42 atoms, lattice volume = 1153.523 Å³
Starting moments: Σ|m| = 21.32 μB on 12 of 42 sites
SCF iter   1: F=-162302.842915 eV  dr2=1.01e2  M=18.152 μB ∫|m|=27.829 μB
SCF iter   2: F=-162370.622240 eV  dr2=2.03e1  M=18.528 μB ∫|m|=26.345 μB
SCF iter   9: F=-162384.554145 eV  dr2=9.98e-2  M=21.000 μB ∫|m|=27.151 μB
SCF iter  16: F=-162384.608786 eV  dr2=1.72e-5  M=21.000 μB ∫|m|=26.781 μB
SCF converged after 16 iterations
Magnetization: 21.0000 μB (234.0000 up, 213.0000 down)
Absolute magnetization: 26.7050 μB (∫|ρ↑−ρ↓|, with the PAW one-centre terms)
E sigma→0 (E₀):  -162384.608786 eV

Our DFT code, spin-polarised r²SCAN+U with U in eV of Cr 3.71, Cu 4.36, polymorph F3 (state F3-1), seeded moments: nominal charges (some lines and columns)
Crystal: 42 atoms, lattice volume = 1153.523 Å³
Starting moments: Σ|m| = 20.27 μB on 12 of 42 sites
SCF iter   1: dr2=4.52e1  M=19.585 μB ∫|m|=23.462 μB
SCF iter   2: dr2=1.29e1  M=21.000 μB ∫|m|=24.025 μB
SCF iter  11: F=-162383.632034 eV  dr2=6.01e-1  M=21.000 μB ∫|m|=24.541 μB
SCF iter  21: F=-162384.608784 eV  dr2=1.57e-5  M=21.000 μB ∫|m|=26.779 μB
SCF converged after 21 iterations
Magnetization: 21.0000 μB (234.0000 up, 213.0000 down)
Absolute magnetization: 26.7029 μB (∫|ρ↑−ρ↓|, with the PAW one-centre terms)
E sigma→0 (E₀):  -162384.608784 eV

Our DFT code, spin-polarised r²SCAN+U with U in eV of Cr 3.71, Cu 4.36, polymorph F3 (state F3-1), seeded moments: last state (some lines and columns)
Crystal: 42 atoms, lattice volume = 1153.523 Å³
Starting moments: Σ|m| = 21.86 μB on 12 of 42 sites
SCF iter   1: dr2=7.99e1  M=18.035 μB ∫|m|=27.217 μB
SCF iter   2: dr2=1.81e1  M=19.360 μB ∫|m|=25.618 μB
SCF iter   9: dr2=4.57e-2  M=21.000 μB ∫|m|=27.060 μB
SCF iter  16: F=-162384.608781 eV  dr2=1.54e-5  M=21.000 μB ∫|m|=26.795 μB
SCF converged after 16 iterations
Magnetization: 21.0000 μB (234.0000 up, 213.0000 down)
Absolute magnetization: 26.7186 μB (∫|ρ↑−ρ↓|, with the PAW one-centre terms)
E sigma→0 (E₀):  -162384.608781 eV

Our DFT code, spin-polarised r²SCAN+U with U in eV of Cr 3.73, Cu 4.42, polymorph S214, seeded moments: free atoms (some lines and columns)
Crystal: 56 atoms, lattice volume = 1529.211 Å³
Starting moments: Σ|m| = 28.41 μB on 16 of 56 sites
SCF iter   1: F=-216317.744107 eV  dr2=2.23e2  M=26.906 μB ∫|m|=36.655 μB
SCF iter   2: F=-216409.337226 eV  dr2=1.15e2  M=24.156 μB ∫|m|=33.818 μB
SCF iter  12: F=-216512.300810 eV  dr2=1.82e-1  M=28.000 μB ∫|m|=36.323 μB
SCF iter  23: F=-216512.411614 eV  dr2=2.29e-5  M=28.000 μB ∫|m|=35.958 μB
SCF converged after 23 iterations
Magnetization: 28.0000 μB (312.0000 up, 284.0000 down)
Absolute magnetization: 35.8551 μB (∫|ρ↑−ρ↓|, with the PAW one-centre terms)
E sigma→0 (E₀):  -216512.411614 eV

Our DFT code, spin-polarised r²SCAN+U with U in eV of Cr 3.73, Cu 4.42, polymorph S214, seeded moments: nominal charges (some lines and columns)
Crystal: 56 atoms, lattice volume = 1529.211 Å³
Starting moments: Σ|m| = 27.01 μB on 16 of 56 sites
SCF iter   1: dr2=8.50e1  M=25.784 μB ∫|m|=31.173 μB
SCF iter   2: dr2=1.83e1  M=28.000 μB ∫|m|=32.089 μB
SCF iter  11: F=-216511.062962 eV  dr2=8.18e-1  M=28.000 μB ∫|m|=32.860 μB
SCF iter  21: F=-216512.411614 eV  dr2=2.00e-5  M=28.000 μB ∫|m|=35.945 μB
SCF converged after 21 iterations
Magnetization: 28.0000 μB (312.0000 up, 284.0000 down)
Absolute magnetization: 35.8421 μB (∫|ρ↑−ρ↓|, with the PAW one-centre terms)
E sigma→0 (E₀):  -216512.411614 eV

Our DFT code, spin-polarised r²SCAN+U with U in eV of Cr 3.73, Cu 4.42, polymorph S214, seeded moments: last state (some lines and columns)
Crystal: 56 atoms, lattice volume = 1529.211 Å³
Starting moments: Σ|m| = 29.65 μB on 19 of 56 sites
SCF iter   1: dr2=1.77e2  M=25.892 μB ∫|m|=36.296 μB
SCF iter   2: dr2=2.93e1  M=25.729 μB ∫|m|=34.108 μB
SCF iter  10: F=-216512.338795 eV  dr2=7.61e-2  M=28.000 μB ∫|m|=36.184 μB
SCF iter  18: F=-216512.411611 eV  dr2=2.33e-5  M=28.000 μB ∫|m|=35.968 μB
SCF converged after 18 iterations
Magnetization: 28.0000 μB (312.0000 up, 284.0000 down)
Absolute magnetization: 35.8650 μB (∫|ρ↑−ρ↓|, with the PAW one-centre terms)
E sigma→0 (E₀):  -216512.411611 eV

Our DFT code, spin-polarised r²SCAN+U with U in eV of Cr 3.71, Cu 9.68, polymorph S220, seeded moments: free atoms (some lines and columns)
Crystal: 14 atoms, lattice volume = 380.199 Å³
Starting moments: Σ|m| = 7 μB on 3 of 14 sites
SCF iter   1: F=-54102.461976 eV  dr2=3.23e1  M=6.000 μB ∫|m|=9.238 μB
SCF iter   2: F=-54125.170821 eV  dr2=4.62e0  M=6.000 μB ∫|m|=8.432 μB
SCF iter   8: F=-54127.876356 eV  dr2=1.53e-2  M=6.000 μB ∫|m|=8.616 μB
SCF iter  14: F=-54127.894745 eV  dr2=3.01e-6  M=6.000 μB ∫|m|=8.296 μB
SCF converged after 14 iterations
Magnetization: 6.0000 μB (77.5000 up, 71.5000 down)
Absolute magnetization: 8.2822 μB (∫|ρ↑−ρ↓|, with the PAW one-centre terms)
E sigma→0 (E₀):  -54127.894745 eV

Our DFT code, spin-polarised r²SCAN+U with U in eV of Cr 3.71, Cu 9.68, polymorph S220, seeded moments: nominal charges (some lines and columns)
Crystal: 14 atoms, lattice volume = 380.199 Å³
Starting moments: Σ|m| = 6.65 μB on 3 of 14 sites
SCF iter   1: dr2=9.81e0  M=7.000 μB ∫|m|=8.270 μB
SCF iter   2: dr2=2.97e0  M=7.000 μB ∫|m|=8.020 μB
SCF iter  16: F=-54127.146660 eV  dr2=9.68e-1  M=6.369 μB ∫|m|=8.440 μB
SCF iter  30: F=-54127.894746 eV  dr2=5.99e-6  M=6.000 μB ∫|m|=8.288 μB
SCF converged after 30 iterations
Magnetization: 6.0000 μB (77.5000 up, 71.5000 down)
Absolute magnetization: 8.2739 μB (∫|ρ↑−ρ↓|, with the PAW one-centre terms)
E sigma→0 (E₀):  -54127.894746 eV

Our DFT code, spin-polarised r²SCAN+U with U in eV of Cr 3.71, Cu 9.68, polymorph S220, seeded moments: last state (some lines and columns)
Crystal: 14 atoms, lattice volume = 380.199 Å³
Starting moments: Σ|m| = 7.01 μB on 4 of 14 sites
SCF iter   1: dr2=2.55e1  M=6.000 μB ∫|m|=8.961 μB
SCF iter   2: dr2=4.38e0  M=6.000 μB ∫|m|=8.395 μB
SCF iter   9: dr2=1.16e-3  M=6.000 μB ∫|m|=8.382 μB
SCF iter  16: F=-54127.894741 eV  dr2=5.93e-6  M=6.000 μB ∫|m|=8.298 μB
SCF converged after 16 iterations
Magnetization: 6.0000 μB (77.5000 up, 71.5000 down)
Absolute magnetization: 8.2842 μB (∫|ρ↑−ρ↓|, with the PAW one-centre terms)
E sigma→0 (E₀):  -54127.894741 eV

Our DFT code, spin-polarised r²SCAN+U with U in eV of Cr 3.74, Cu 10.06, polymorph S230 (state S325), seeded moments: free atoms (some lines and columns)
Crystal: 56 atoms, lattice volume = 1595.907 Å³
Starting moments: Σ|m| = 28 μB on 12 of 56 sites
SCF iter   1: F=-216393.097807 eV  dr2=1.45e2  M=24.001 μB ∫|m|=37.517 μB
SCF iter   2: F=-216497.939190 eV  dr2=2.36e1  M=24.000 μB ∫|m|=34.208 μB
SCF iter   8: F=-216512.136587 eV  dr2=7.33e-2  M=24.000 μB ∫|m|=34.010 μB
SCF iter  15: F=-216512.213612 eV  dr2=5.07e-6  M=24.000 μB ∫|m|=32.775 μB
SCF converged after 15 iterations
Magnetization: 24.0000 μB (310.0000 up, 286.0000 down)
Absolute magnetization: 32.7242 μB (∫|ρ↑−ρ↓|, with the PAW one-centre terms)
E sigma→0 (E₀):  -216512.213612 eV

Our DFT code, spin-polarised r²SCAN+U with U in eV of Cr 3.74, Cu 10.06, polymorph S230 (state S325), seeded moments: nominal charges (some lines and columns)
Crystal: 56 atoms, lattice volume = 1595.907 Å³
Starting moments: Σ|m| = 26.6 μB on 12 of 56 sites
SCF iter   1: dr2=4.91e1  M=25.787 μB ∫|m|=31.157 μB
SCF iter   2: dr2=1.98e1  M=28.000 μB ∫|m|=32.320 μB
SCF iter  16: F=-216503.504958 eV  dr2=1.31e1  M=24.000 μB ∫|m|=31.457 μB
SCF iter  30: F=-216512.213612 eV  dr2=7.10e-6  M=24.000 μB ∫|m|=32.764 μB
SCF converged after 30 iterations
Magnetization: 24.0000 μB (310.0000 up, 286.0000 down)
Absolute magnetization: 32.7130 μB (∫|ρ↑−ρ↓|, with the PAW one-centre terms)
E sigma→0 (E₀):  -216512.213612 eV

Our DFT code, spin-polarised r²SCAN+U with U in eV of Cr 3.74, Cu 10.06, polymorph S230 (state S325), seeded moments: last state (some lines and columns)
Crystal: 56 atoms, lattice volume = 1595.907 Å³
Starting moments: Σ|m| = 28.97 μB on 24 of 56 sites
SCF iter   1: dr2=1.16e2  M=24.000 μB ∫|m|=36.013 μB
SCF iter   2: dr2=1.65e1  M=24.000 μB ∫|m|=33.419 μB
SCF iter   9: dr2=5.42e-3  M=24.000 μB ∫|m|=33.086 μB
SCF iter  16: F=-216512.213609 eV  dr2=1.72e-5  M=24.000 μB ∫|m|=32.776 μB
SCF converged after 16 iterations
Magnetization: 24.0000 μB (310.0000 up, 286.0000 down)
Absolute magnetization: 32.7247 μB (∫|ρ↑−ρ↓|, with the PAW one-centre terms)
E sigma→0 (E₀):  -216512.213609 eV

Our DFT code, spin-polarised r²SCAN+U with U in eV of Cr 3.72, Cu 4.56, polymorph S24, seeded moments: free atoms (some lines and columns)
Crystal: 56 atoms, lattice volume = 1530.391 Å³
Starting moments: Σ|m| = 28.68 μB on 18 of 56 sites
SCF iter   1: F=-216405.895783 eV  dr2=1.32e2  M=24.486 μB ∫|m|=36.855 μB
SCF iter   2: F=-216497.131212 eV  dr2=2.31e1  M=24.644 μB ∫|m|=34.696 μB
SCF iter   9: F=-216512.431982 eV  dr2=9.67e-2  M=28.000 μB ∫|m|=36.430 μB
SCF iter  16: F=-216512.493280 eV  dr2=1.95e-5  M=28.000 μB ∫|m|=35.755 μB
SCF converged after 16 iterations
Magnetization: 28.0000 μB (312.0000 up, 284.0000 down)
Absolute magnetization: 35.6571 μB (∫|ρ↑−ρ↓|, with the PAW one-centre terms)
E sigma→0 (E₀):  -216512.493280 eV

Our DFT code, spin-polarised r²SCAN+U with U in eV of Cr 3.72, Cu 4.56, polymorph S24, seeded moments: nominal charges (some lines and columns)
Crystal: 56 atoms, lattice volume = 1530.391 Å³
Starting moments: Σ|m| = 27.28 μB on 18 of 56 sites
SCF iter   1: dr2=5.98e1  M=26.073 μB ∫|m|=31.177 μB
SCF iter   2: dr2=1.76e1  M=28.000 μB ∫|m|=32.060 μB
SCF iter  11: F=-216511.080369 eV  dr2=8.47e-1  M=28.000 μB ∫|m|=32.766 μB
SCF iter  21: F=-216512.493272 eV  dr2=2.47e-5  M=28.000 μB ∫|m|=35.740 μB
SCF converged after 21 iterations
Magnetization: 28.0000 μB (312.0000 up, 284.0000 down)
Absolute magnetization: 35.6430 μB (∫|ρ↑−ρ↓|, with the PAW one-centre terms)
E sigma→0 (E₀):  -216512.493272 eV

Our DFT code, spin-polarised r²SCAN+U with U in eV of Cr 3.72, Cu 4.56, polymorph S24, seeded moments: last state (some lines and columns)
Crystal: 56 atoms, lattice volume = 1530.391 Å³
Starting moments: Σ|m| = 29.41 μB on 19 of 56 sites
SCF iter   1: dr2=1.05e2  M=24.125 μB ∫|m|=36.208 μB
SCF iter   2: dr2=1.92e1  M=25.050 μB ∫|m|=33.178 μB
SCF iter   8: dr2=1.06e-1  M=28.000 μB ∫|m|=36.138 μB
SCF iter  15: F=-216512.493275 eV  dr2=3.35e-5  M=28.000 μB ∫|m|=35.765 μB
SCF converged after 15 iterations
Magnetization: 28.0000 μB (312.0000 up, 284.0000 down)
Absolute magnetization: 35.6677 μB (∫|ρ↑−ρ↓|, with the PAW one-centre terms)
E sigma→0 (E₀):  -216512.493275 eV

Our DFT code, spin-polarised r²SCAN+U with U in eV of Cr 3.71, Cu 2.69 (matched to HSE06), polymorph S313, seeded moments: free atoms (some lines and columns)
Crystal: 56 atoms, lattice volume = 1594.948 Å³
Starting moments: Σ|m| = 28.32 μB on 14 of 56 sites
SCF iter   1: F=-216380.537191 eV  dr2=1.61e2  M=26.023 μB ∫|m|=37.043 μB
SCF iter   2: F=-216491.820921 eV  dr2=3.38e1  M=24.000 μB ∫|m|=34.397 μB
SCF iter   9: F=-216514.272570 eV  dr2=1.48e-2  M=24.000 μB ∫|m|=33.476 μB
SCF iter  16: F=-216514.297742 eV  dr2=5.30e-6  M=24.000 μB ∫|m|=32.799 μB
SCF converged after 16 iterations
Magnetization: 24.0000 μB (310.0000 up, 286.0000 down)
Absolute magnetization: 32.7477 μB (∫|ρ↑−ρ↓|, with the PAW one-centre terms)
E sigma→0 (E₀):  -216514.297742 eV

Our DFT code, spin-polarised r²SCAN+U with U in eV of Cr 3.71, Cu 2.69 (matched to HSE06), polymorph S313, seeded moments: nominal charges (some lines and columns)
Crystal: 56 atoms, lattice volume = 1594.948 Å³
Starting moments: Σ|m| = 26.92 μB on 14 of 56 sites
SCF iter   1: dr2=7.53e1  M=23.968 μB ∫|m|=30.247 μB
SCF iter   2: dr2=2.93e1  M=24.000 μB ∫|m|=28.875 μB
SCF iter  12: F=-216513.866352 eV  dr2=2.56e-1  M=24.000 μB ∫|m|=30.057 μB
SCF iter  23: F=-216514.297738 eV  dr2=1.17e-5  M=24.000 μB ∫|m|=32.798 μB
SCF converged after 23 iterations
Magnetization: 24.0000 μB (310.0000 up, 286.0000 down)
Absolute magnetization: 32.7462 μB (∫|ρ↑−ρ↓|, with the PAW one-centre terms)
E sigma→0 (E₀):  -216514.297738 eV

Our DFT code, spin-polarised r²SCAN+U with U in eV of Cr 3.71, Cu 2.69 (matched to HSE06), polymorph S313, seeded moments: last state (some lines and columns)
Crystal: 56 atoms, lattice volume = 1594.948 Å³
Starting moments: Σ|m| = 28.7 μB on 23 of 56 sites
SCF iter   1: dr2=1.22e2  M=24.832 μB ∫|m|=36.187 μB
SCF iter   2: dr2=3.16e1  M=23.988 μB ∫|m|=33.757 μB
SCF iter   9: dr2=1.12e-2  M=24.000 μB ∫|m|=33.011 μB
SCF iter  16: F=-216514.297737 eV  dr2=1.11e-5  M=24.000 μB ∫|m|=32.803 μB
SCF converged after 16 iterations
Magnetization: 24.0000 μB (310.0000 up, 286.0000 down)
Absolute magnetization: 32.7514 μB (∫|ρ↑−ρ↓|, with the PAW one-centre terms)
E sigma→0 (E₀):  -216514.297737 eV

Our DFT code, spin-polarised r²SCAN+U with U in eV of Cr 3.71, Cu 4.32, polymorph S75, seeded moments: free atoms (some lines and columns)
Crystal: 14 atoms, lattice volume = 383.089 Å³
Starting moments: Σ|m| = 7.2 μB on 5 of 14 sites
SCF iter   1: F=-54101.389237 eV  dr2=3.30e1  M=6.129 μB ∫|m|=9.214 μB
SCF iter   2: F=-54123.536646 eV  dr2=6.76e0  M=6.138 μB ∫|m|=8.790 μB
SCF iter  10: F=-54128.115911 eV  dr2=1.30e-2  M=7.000 μB ∫|m|=9.118 μB
SCF iter  18: F=-54128.127358 eV  dr2=1.13e-5  M=7.000 μB ∫|m|=8.938 μB
SCF converged after 18 iterations
Magnetization: 7.0000 μB (78.0000 up, 71.0000 down)
Absolute magnetization: 8.9131 μB (∫|ρ↑−ρ↓|, with the PAW one-centre terms)
E sigma→0 (E₀):  -54128.127358 eV

Our DFT code, spin-polarised r²SCAN+U with U in eV of Cr 3.71, Cu 4.32, polymorph S75, seeded moments: nominal charges (some lines and columns)
Crystal: 14 atoms, lattice volume = 383.089 Å³
Starting moments: Σ|m| = 6.85 μB on 5 of 14 sites
SCF iter   1: dr2=1.45e1  M=6.508 μB ∫|m|=7.830 μB
SCF iter   2: dr2=4.16e0  M=7.000 μB ∫|m|=8.009 μB
SCF iter  11: F=-54127.802436 eV  dr2=2.00e-1  M=7.000 μB ∫|m|=8.189 μB
SCF iter  21: F=-54128.127363 eV  dr2=6.16e-6  M=7.000 μB ∫|m|=8.938 μB
SCF converged after 21 iterations
Magnetization: 7.0000 μB (78.0000 up, 71.0000 down)
Absolute magnetization: 8.9129 μB (∫|ρ↑−ρ↓|, with the PAW one-centre terms)
E sigma→0 (E₀):  -54128.127363 eV

Our DFT code, spin-polarised r²SCAN+U with U in eV of Cr 3.71, Cu 4.32, polymorph S75, seeded moments: last state (some lines and columns)
Crystal: 14 atoms, lattice volume = 383.089 Å³
Starting moments: Σ|m| = 7.37 μB on 5 of 14 sites
SCF iter   1: dr2=2.58e1  M=5.973 μB ∫|m|=9.089 μB
SCF iter   2: dr2=5.91e0  M=6.240 μB ∫|m|=8.487 μB
SCF iter   8: dr2=1.48e-2  M=7.000 μB ∫|m|=9.008 μB
SCF iter  15: F=-54128.127358 eV  dr2=9.25e-6  M=7.000 μB ∫|m|=8.945 μB
SCF converged after 15 iterations
Magnetization: 7.0000 μB (78.0000 up, 71.0000 down)
Absolute magnetization: 8.9198 μB (∫|ρ↑−ρ↓|, with the PAW one-centre terms)
E sigma→0 (E₀):  -54128.127358 eV

Our DFT code, spin-polarised r²SCAN+U with U in eV of Cr 3.71, Cu 4.45, polymorph S81, seeded moments: free atoms (some lines and columns)
Crystal: 28 atoms, lattice volume = 766.239 Å³
Starting moments: Σ|m| = 14.21 μB on 8 of 28 sites
SCF iter   1: F=-108202.530654 eV  dr2=6.64e1  M=12.209 μB ∫|m|=18.476 μB
SCF iter   2: F=-108246.524153 eV  dr2=1.42e1  M=11.858 μB ∫|m|=17.718 μB
SCF iter   9: F=-108256.179713 eV  dr2=9.22e-2  M=14.000 μB ∫|m|=18.272 μB
SCF iter  17: F=-108256.238546 eV  dr2=2.21e-5  M=14.000 μB ∫|m|=17.877 μB
SCF converged after 17 iterations
Magnetization: 14.0000 μB (156.0000 up, 142.0000 down)
Absolute magnetization: 17.8267 μB (∫|ρ↑−ρ↓|, with the PAW one-centre terms)
E sigma→0 (E₀):  -108256.238546 eV

Our DFT code, spin-polarised r²SCAN+U with U in eV of Cr 3.71, Cu 4.45, polymorph S81, seeded moments: nominal charges (some lines and columns)
Crystal: 28 atoms, lattice volume = 766.239 Å³
Starting moments: Σ|m| = 13.51 μB on 8 of 28 sites
SCF iter   1: dr2=2.86e1  M=13.449 μB ∫|m|=15.873 μB
SCF iter   2: dr2=8.40e0  M=14.000 μB ∫|m|=16.030 μB
SCF iter  11: F=-108255.564062 eV  dr2=4.06e-1  M=14.000 μB ∫|m|=16.383 μB
SCF iter  21: F=-108256.238548 eV  dr2=1.13e-5  M=14.000 μB ∫|m|=17.873 μB
SCF converged after 21 iterations
Magnetization: 14.0000 μB (156.0000 up, 142.0000 down)
Absolute magnetization: 17.8230 μB (∫|ρ↑−ρ↓|, with the PAW one-centre terms)
E sigma→0 (E₀):  -108256.238548 eV

Our DFT code, spin-polarised r²SCAN+U with U in eV of Cr 3.71, Cu 4.45, polymorph S81, seeded moments: last state (some lines and columns)
Crystal: 28 atoms, lattice volume = 766.239 Å³
Starting moments: Σ|m| = 14.76 μB on 10 of 28 sites
SCF iter   1: dr2=5.18e1  M=11.900 μB ∫|m|=18.236 μB
SCF iter   2: dr2=1.24e1  M=12.632 μB ∫|m|=17.096 μB
SCF iter   9: dr2=3.65e-2  M=14.000 μB ∫|m|=18.067 μB
SCF iter  16: F=-108256.238547 eV  dr2=7.20e-6  M=14.000 μB ∫|m|=17.881 μB
SCF converged after 16 iterations
Magnetization: 14.0000 μB (156.0000 up, 142.0000 down)
Absolute magnetization: 17.8310 μB (∫|ρ↑−ρ↓|, with the PAW one-centre terms)
E sigma→0 (E₀):  -108256.238547 eV
